# Local structure and the atoms' vibrations: Ba2Ge3Br16, polymorph S7

The nominal charges in Ba2Ge3Br16 are Ba +2, Ge +4 and Br -1.

Local structure and the atoms' vibrations of polymorph S7: near contacts, from the learned potential's harmonic phonons
| Pair | Contacts in the primitive cell | Mean length (Å) | Static variance (Å²) | Thermal σ² at 20 K (Å²) | At 300 K | Range of lengths (Å) | Range of σ² at 300 K |
| --- | --- | --- | --- | --- | --- | --- | --- |
| Ge–Br | 24 | 2.269 | 0.0001 | 0.0014 | 0.0022 | 2.259 to 2.289 | 0.0022 to 0.0025 |
| Ba–Br from 3.16 Å | 24 | 3.229 | 0.0013 | 0.0031 | 0.0132 | 3.162 to 3.274 | 0.0103 to 0.0152 |
| Ba–Br from 3.60 Å | 2 | 3.603 | 0.0000 | 0.0059 | 0.0479 | 3.603 to 3.603 | 0.0479 to 0.0479 |
| Ba–Br from 3.83 Å | 2 | 3.832 | 0.0000 | 0.0169 | 0.2093 | 3.832 to 3.832 | 0.2093 to 0.2093 |

The atoms' vibrations in S7, where β is the reduced partition function ratio for a nominal isotope one unit heavier than the element's mean mass
| Element | Kinetic energy at 300 K (meV) | Mean force constant (N/m) | 1000 ln β per mass unit at 300 K | At 600 K |
| --- | --- | --- | --- | --- |
| Ge | 43.85 | 304 | 2.67 | 0.69 |
| Br | 40.02 | 81 | 0.60 | 0.15 |
| Ba | 39.39 | 67 | 0.17 | 0.04 |

Limits and warnings
The motion is harmonic, so the peaks are symmetric. These values have no error bar of their own.
In S7 53% of the rms force at 300 K isn't harmonic, so its values at that temperature and above are rough.
No separate long-range electric term is added to the phonons, so the splitting of longitudinal from transverse optical modes is missing at Γ and rough near it.

Wall time and hardware
The phonons, the pair distributions and the neutron spectra together, in the learned potential, for S7 (42 atoms in the cell): 40 s on one H100 and 20 CPU cores, both shared with up to five other calculations.
